# Searches of neighbouring compositions: In2Ni3Si3

DFT here is VASP in r²SCAN+rVV10. “The potential” is a learned interatomic potential.

In2SiNi3, as DFT relaxed it:
P6/mmm; a 5.150, b 5.150, c 7.961, α 90.0, β 90.0, γ 120.0
In 2c 0.667 0.333 0.000
In 2e 0.000 0.000 0.741
Si 2d 0.667 0.333 0.500
Ni 6i 0.000 0.500 0.719
In has 2 or 6 Si at 3.54–3.98 Å; Ni has 2 Si at 2.29 Å; In–Ni contacts of 2.58 Å.

The relaxation of In2SiNi3 on the coarser k-mesh, printed by the script:
step   energy/eV  volume/Å³  force/(eV/Å)  pressure/GPa  cycles
   1  -184.81315    183.681        0.0916        -0.914      12
   2  -184.81674    182.622        0.0071         0.045      20
   3  -184.76137    182.622        0.0295         0.133      15
   4  -184.76219    182.772         0.027        -0.061      17
   5  -184.76247    182.727        0.0107         0.116      17
   6  -184.76262    182.837        0.0065         0.055      18

VASP's OSZICAR for In2SiNi3, on the final 8×8×4 k-mesh:
       N       E                     dE             d eps       ncg     rms          rms(c)
DAV:   1    -0.191520604429E+03   -0.19152E+03   -0.22791E+01 12472   0.134E+02    0.206E+01
DAV:   2    -0.197783143737E+03   -0.62625E+01   -0.10830E+02 10728   0.345E+02    0.350E+01
DAV:   3    -0.184238140774E+03    0.13545E+02   -0.39370E+01  9808   0.212E+02    0.232E+00
DAV:   4    -0.184755649321E+03   -0.51751E+00   -0.45163E+00 11952   0.350E+01    0.154E+00
DAV:   5    -0.184773564576E+03   -0.17915E-01   -0.32869E-01 12128   0.107E+01    0.100E+00
DAV:   6    -0.184777876733E+03   -0.43122E-02   -0.70423E-02 12448   0.445E+00    0.491E-01
DAV:   7    -0.184775122848E+03    0.27539E-02   -0.26040E-02 12168   0.616E+00    0.390E-01
DAV:   8    -0.184775614673E+03   -0.49183E-03   -0.35669E-03 11896   0.113E+00    0.424E-01
DAV:   9    -0.184775509873E+03    0.10480E-03   -0.46695E-04 12408   0.397E-01    0.431E-01
DAV:  10    -0.184776369429E+03   -0.85956E-03   -0.46495E-04 11008   0.475E-01    0.406E-01
DAV:  11    -0.184775987420E+03    0.38201E-03   -0.30215E-04 10912   0.719E-01    0.346E-01
DAV:  12    -0.184775515518E+03    0.47190E-03   -0.26273E-04 10312   0.517E-01    0.213E-01
DAV:  13    -0.184775429206E+03    0.86312E-04   -0.87965E-05 11120   0.186E-01    0.173E-01
DAV:  14    -0.184775416624E+03    0.12582E-04   -0.31496E-06  4384   0.582E-02    0.171E-01
DAV:  15    -0.184775330846E+03    0.85778E-04   -0.20792E-05  6584   0.128E-01    0.143E-01
DAV:  16    -0.184775171675E+03    0.15917E-03   -0.13239E-04 11096   0.283E-01    0.668E-02
DAV:  17    -0.184775180606E+03   -0.89313E-05   -0.51696E-06  5096   0.643E-02    0.681E-02
DAV:  18    -0.184775169991E+03    0.10615E-04   -0.34444E-06  3936   0.608E-02    0.601E-02
DAV:  19    -0.184775100658E+03    0.69333E-04   -0.41805E-05  8352   0.167E-01    0.133E-02
DAV:  20    -0.184775100668E+03   -0.10332E-07   -0.38475E-06  4448   0.500E-02
   1 F= -.18477510E+03 E0= -.18476263E+03  d E =-.249424E-01

InSi2Ni6, as DFT relaxed it:
P-1; a 6.139, b 8.052, c 9.486, α 67.8, β 85.6, γ 73.0
In 2i 0.269 0.402 0.541
In 2i 0.687 0.087 0.487
Si 2i 0.337 0.120 0.132
Si 2i 0.916 0.396 0.219
Si 2i 0.599 0.384 0.894
Si 2i 0.030 0.107 0.818
Ni 2i 0.674 0.062 0.003
Ni 2i 0.298 0.283 0.848
Ni 2i 0.437 0.560 0.668
Ni 2i 0.622 0.288 0.149
Ni 2i 0.638 0.949 0.294
Ni 2i 0.893 0.423 0.733
Ni 2i 0.667 0.209 0.715
Ni 2i 0.010 0.081 0.296
Ni 2i 0.298 0.244 0.318
Ni 2i 0.211 0.446 0.036
Ni 2i 0.980 0.210 0.015
Ni 2i 0.024 0.748 0.496
In has 2 or 6 Si at 3.23–4.02 Å (uncounted ones from 3.91); Ni has 2 to 5 Si at 2.19–2.76 Å (uncounted ones from 2.80); In–Ni contacts of 2.50 Å.

The relaxation of InSi2Ni6 on the coarser k-mesh, printed by the script:
step   energy/eV  volume/Å³  force/(eV/Å)  pressure/GPa  cycles
   1  -469.26151    420.952         0.141        -2.786      32
   2  -469.32399    414.937        0.0184        -0.042      22

VASP's OSZICAR for InSi2Ni6, on the final 6×5×4 k-mesh:
       N       E                     dE             d eps       ncg     rms          rms(c)
DAV:   1    -0.470829533441E+03   -0.47083E+03   -0.10949E+01 71160   0.546E+01    0.152E+01
DAV:   2    -0.484466969833E+03   -0.13637E+02   -0.47401E+01 49800   0.270E+02    0.312E+01
DAV:   3    -0.471813807430E+03    0.12653E+02   -0.20917E+01 50048   0.179E+02    0.167E+01
DAV:   4    -0.469815906184E+03    0.19979E+01   -0.32429E+00 62328   0.687E+01    0.863E+00
DAV:   5    -0.469425748664E+03    0.39016E+00   -0.12614E+00 53904   0.512E+01    0.581E+00
DAV:   6    -0.469663315299E+03   -0.23757E+00   -0.19380E+00 69200   0.447E+01    0.861E+00
DAV:   7    -0.469341923875E+03    0.32139E+00   -0.84870E-01 60648   0.277E+01    0.237E+00
DAV:   8    -0.469422298294E+03   -0.80374E-01   -0.43665E-01 57200   0.243E+01    0.327E+00
DAV:   9    -0.469347188291E+03    0.75110E-01   -0.14992E-01 55176   0.183E+01    0.942E-01
DAV:  10    -0.469351733361E+03   -0.45451E-02   -0.70265E-02 67664   0.803E+00    0.961E-01
DAV:  11    -0.469346485838E+03    0.52475E-02   -0.23909E-02 52864   0.589E+00    0.178E-01
DAV:  12    -0.469348112937E+03   -0.16271E-02   -0.13156E-02 72304   0.211E+00    0.285E-01
DAV:  13    -0.469348380118E+03   -0.26718E-03   -0.32259E-03 52096   0.179E+00    0.183E-01
DAV:  14    -0.469348374522E+03    0.55966E-05   -0.13117E-03 64544   0.855E-01    0.146E-01
DAV:  15    -0.469348305525E+03    0.68997E-04   -0.35313E-04 46216   0.660E-01    0.105E-01
DAV:  16    -0.469348267225E+03    0.38300E-04   -0.18705E-04 56544   0.258E-01    0.900E-02
DAV:  17    -0.469348250526E+03    0.16699E-04   -0.49529E-05 34840   0.310E-01    0.569E-02
DAV:  18    -0.469348270206E+03   -0.19680E-04   -0.32899E-05 26344   0.280E-01    0.107E-02
DAV:  19    -0.469348274550E+03   -0.43447E-05   -0.34337E-05 27256   0.105E-01
   1 F= -.46934827E+03 E0= -.46930875E+03  d E =-.790403E-01

InSiNi4, as DFT relaxed it:
I41/amd (origin choice 1); a 7.555, b 7.555, c 10.175, α 90.0, β 90.0, γ 90.0
In 8e 0.000 0.000 0.349
Si 8c 0.000 0.750 0.125
Ni 16h 0.500 0.661 0.409
Ni 16g 0.286 0.286 0.000
In has 2 Si at 2.96 Å; Ni has 2 or 3 Si at 2.27–2.52 Å; In–Ni contacts of 2.56 Å.

The relaxation of InSiNi4 on the coarser k-mesh, printed by the script:
step   energy/eV  volume/Å³  force/(eV/Å)  pressure/GPa  cycles
   1  -329.45741    294.556        0.1129        -2.748      15
   2   -329.5108    290.398        0.0488         0.169      16
   3  -329.51083    290.542        0.0179        -0.176      22
   4  -329.51165    290.374        0.0078        -0.002      36

VASP's OSZICAR for InSiNi4, on the final 6×6×6 k-mesh:
       N       E                     dE             d eps       ncg     rms          rms(c)
DAV:   1    -0.330139188961E+03   -0.33014E+03   -0.67796E+00 24960   0.454E+01    0.779E+00
DAV:   2    -0.333670617630E+03   -0.35314E+01   -0.85629E+00 18640   0.168E+02    0.242E+01
DAV:   3    -0.329531949499E+03    0.41387E+01   -0.63596E+00 18232   0.138E+02    0.447E+00
DAV:   4    -0.329514379067E+03    0.17570E-01   -0.96746E-01 22768   0.202E+01    0.219E+00
DAV:   5    -0.329532479510E+03   -0.18100E-01   -0.23554E-01 20136   0.877E+00    0.817E-01
DAV:   6    -0.329537560104E+03   -0.50806E-02   -0.72043E-02 24104   0.312E+00    0.521E-01
DAV:   7    -0.329536249530E+03    0.13106E-02   -0.11523E-02 23024   0.364E+00    0.977E-02
DAV:   8    -0.329536401783E+03   -0.15225E-03   -0.29151E-03 23048   0.986E-01    0.491E-02
DAV:   9    -0.329536544728E+03   -0.14294E-03   -0.63125E-04 24272   0.397E-01    0.384E-02
DAV:  10    -0.329536600970E+03   -0.56243E-04   -0.12982E-04 18680   0.237E-01    0.185E-02
DAV:  11    -0.329536614305E+03   -0.13335E-04   -0.34886E-05 12128   0.217E-01    0.893E-03
DAV:  12    -0.329536625156E+03   -0.10852E-04   -0.83831E-06  8328   0.853E-02    0.378E-03
DAV:  13    -0.329536623774E+03    0.13826E-05   -0.47637E-06  8240   0.510E-02
   1 F= -.32953662E+03 E0= -.32950143E+03  d E =-.703849E-01

InSi2Ni3, as DFT relaxed it:
P6/mmm; a 5.076, b 5.076, c 3.675, α 90.0, β 90.0, γ 120.0
In 1a 0.000 0.000 0.000
Si 2d 0.333 0.667 0.500
Ni 3f 0.500 0.500 0.000
In has 12 Si at 3.46 Å; Ni has 4 Si at 2.35 Å; In–Ni contacts of 2.54 Å.

The relaxation of InSi2Ni3 on the coarser k-mesh, printed by the script:
step   energy/eV  volume/Å³  force/(eV/Å)  pressure/GPa  cycles
   1  -237.38716     246.38        0.0569        -1.108      14
   2  -237.40172     244.66        0.0464         0.096      15
   3  -237.40868    244.425        0.0332         0.342      23
   4  -237.41986    244.794        0.0351         0.423      17
   5  -237.42017    246.342        0.2301        -0.254      17
   6   -237.4425    245.787        0.0439        -0.016      18
   7  -237.45155    246.248        0.0659        -0.246      15
   8   -237.3842    247.298        0.2998        -0.729      20
   9  -237.45935    246.245        0.0576         0.535      19
  10  -237.41713    248.288        0.1904        -1.421      18
  11  -237.46445    246.764        0.0283        -0.079      20
  12  -237.46819    246.825          0.02        -2.397      20
  13  -237.34627    246.619        0.2846        -0.363      20
  14  -237.46927    246.705        0.0385        -0.548      19
  15  -237.47085    246.687        0.0369         -0.46      25
  16  -237.46921    246.641        0.0106         -0.33      19
  17  -237.47076    246.651        0.0183        -0.323      19
  18  -237.47054    246.634        0.0784        -0.204      18
  19  -237.47081    246.634        0.0193        -0.442      21
  20  -237.47136    246.598          0.01        -0.795      22
  21   -237.4648      245.7        0.0966        -2.204      20
  22  -236.76965    236.537        1.4614         7.841      23
  23  -237.45941    245.136        0.1711         0.713      16
  24  -237.46501    245.367        0.2166         0.949      18
  25  -237.46626    245.143        0.0562          0.65      23
  26  -237.46803    245.251        0.0332           0.9      18
  27  -237.47135    246.598        0.0098        -0.402      14
  28  -237.47083    246.027        0.0179        -1.092      23
  29  -237.12148    233.866        0.0654         9.487      20
  30  -237.46641    244.737         0.007          0.93      15
  31  -237.46881    245.334        0.0065         0.465      29
  32  -237.47085    245.932        0.0025        -0.957      23
  33  -237.46925     245.53        0.0016         0.334      17
  34  -237.47077    246.034         0.005         0.027      17

VASP's OSZICAR for InSi2Ni3, on the final 6×6×6 k-mesh:
       N       E                     dE             d eps       ncg     rms          rms(c)
DAV:   1    -0.242025081511E+03   -0.24203E+03   -0.19270E+01 17800   0.111E+02    0.188E+01
DAV:   2    -0.247329708653E+03   -0.53046E+01   -0.76207E+01 15010   0.282E+02    0.313E+01
DAV:   3    -0.237383272904E+03    0.99464E+01   -0.33195E+01 14940   0.188E+02    0.813E+00
DAV:   4    -0.237450391145E+03   -0.67118E-01   -0.45631E+00 15730   0.630E+01    0.319E+00
DAV:   5    -0.237465845832E+03   -0.15455E-01   -0.65391E-01 16580   0.146E+01    0.159E+00
DAV:   6    -0.237471879018E+03   -0.60332E-02   -0.10989E-01 17720   0.530E+00    0.513E-01
DAV:   7    -0.237471461913E+03    0.41710E-03   -0.34352E-02 14590   0.653E+00    0.235E-01
DAV:   8    -0.237471940738E+03   -0.47882E-03   -0.86211E-03 16680   0.168E+00    0.170E-01
DAV:   9    -0.237471879038E+03    0.61700E-04   -0.10629E-03 16440   0.822E-01    0.127E-01
DAV:  10    -0.237471843839E+03    0.35199E-04   -0.56506E-04 16130   0.618E-01    0.475E-02
DAV:  11    -0.237471856129E+03   -0.12291E-04   -0.10849E-04 14100   0.296E-01    0.213E-02
DAV:  12    -0.237471863113E+03   -0.69837E-05   -0.17351E-05  8530   0.108E-01    0.131E-02
DAV:  13    -0.237471860628E+03    0.24851E-05   -0.35577E-06  6400   0.803E-02
   1 F= -.23747186E+03 E0= -.23746062E+03  d E =-.224842E-01

In7Ni3, as DFT relaxed it:
Im-3m; a 9.146, b 9.146, c 9.146, α 90.0, β 90.0, γ 90.0
In 12d 0.000 0.500 0.250
In 16f 0.160 0.160 0.160
Ni 12e 0.000 0.000 0.356
In has 7 or 8 neighbours at 2.64–3.23 Å; Ni has 9 neighbours at 2.64–2.74 Å.

The relaxation of In7Ni3 on the coarser k-mesh, printed by the script:
step   energy/eV  volume/Å³  force/(eV/Å)  pressure/GPa  cycles
   1  -389.07925    389.151        0.0673        -1.495      14
   2  -389.11153    382.491        0.0076        -0.017      17

VASP's OSZICAR for In7Ni3, on the final 5×5×5 k-mesh:
       N       E                     dE             d eps       ncg     rms          rms(c)
DAV:   1    -0.393669547967E+03   -0.39367E+03   -0.21195E+01  6448   0.108E+02    0.195E+01
DAV:   2    -0.410854616660E+03   -0.17185E+02   -0.98392E+01  5448   0.255E+02    0.557E+01
DAV:   3    -0.388289392051E+03    0.22565E+02   -0.42610E+01  5672   0.165E+02    0.375E+00
DAV:   4    -0.389221644117E+03   -0.93225E+00   -0.59067E+00  6080   0.261E+01    0.317E+00
DAV:   5    -0.389151213178E+03    0.70431E-01   -0.38830E-01  6552   0.959E+00    0.911E-01
DAV:   6    -0.389150212046E+03    0.10011E-02   -0.75961E-02  6408   0.381E+00    0.494E-01
DAV:   7    -0.389152148367E+03   -0.19363E-02   -0.18821E-02  5456   0.250E+00    0.378E-01
DAV:   8    -0.389153454907E+03   -0.13065E-02   -0.46859E-03  6648   0.112E+00    0.432E-01
DAV:   9    -0.389153143324E+03    0.31158E-03   -0.11717E-03  6320   0.771E-01    0.224E-01
DAV:  10    -0.389152928558E+03    0.21477E-03   -0.15423E-03  6032   0.102E+00    0.341E-02
DAV:  11    -0.389152948224E+03   -0.19666E-04   -0.18403E-04  5536   0.210E-01    0.220E-02
DAV:  12    -0.389152916035E+03    0.32189E-04   -0.65665E-06  2352   0.811E-02    0.368E-02
DAV:  13    -0.389152943641E+03   -0.27606E-04   -0.33559E-05  3048   0.232E-01    0.599E-02
DAV:  14    -0.389152990218E+03   -0.46577E-04   -0.93952E-05  4480   0.170E-01    0.136E-01
DAV:  15    -0.389152996110E+03   -0.58915E-05   -0.12501E-05  2424   0.933E-02
   1 F= -.38915300E+03 E0= -.38912920E+03  d E =-.475991E-01

In3Ni2, as DFT relaxed it:
P-3m1; a 4.379, b 4.379, c 5.242, α 90.0, β 90.0, γ 120.0
In 2d 0.667 0.333 0.353
In 1a 0.000 0.000 0.000
Ni 2d 0.667 0.333 0.858
In has 11 or 12 neighbours at 2.60–3.13 Å; Ni has 8 neighbours at 2.60–2.76 Å.

The relaxation of In3Ni2 on the coarser k-mesh, printed by the script:
step  energy/eV  volume/Å³  force/(eV/Å)  pressure/GPa  cycles
   1  -92.59957     88.185         0.082        -1.486      13
   2  -92.60699     86.997        0.0043         0.442      12
   3  -92.60706     87.278        0.0043        -0.196      16
   4  -92.60719     87.188        0.0012        -0.212      17
   5   -92.6066     86.618        0.0073         0.785      11
   6   -92.6072     87.067        0.0008        -0.046      22

VASP's OSZICAR for In3Ni2, on the final 9×9×7 k-mesh:
       N       E                     dE             d eps       ncg     rms          rms(c)
DAV:   1    -0.101240181889E+03   -0.10124E+03   -0.32382E+01 11800   0.234E+02    0.304E+01
DAV:   2    -0.121480050602E+03   -0.20240E+02   -0.14014E+02  9648   0.582E+02    0.370E+01
DAV:   3    -0.940698846337E+02    0.27410E+02   -0.55235E+01  9584   0.399E+02    0.119E+01
DAV:   4    -0.925548670565E+02    0.15150E+01   -0.36293E+00 11824   0.871E+01    0.319E+00
DAV:   5    -0.925775798401E+02   -0.22713E-01   -0.94323E-01 13432   0.221E+01    0.209E+00
DAV:   6    -0.925911314887E+02   -0.13552E-01   -0.12969E-01 13936   0.649E+00    0.263E+00
DAV:   7    -0.925716253435E+02    0.19506E-01   -0.36462E-02 14288   0.624E+00    0.298E+00
DAV:   8    -0.925755578867E+02   -0.39325E-02   -0.21715E-02 14336   0.478E+00    0.409E+00
DAV:   9    -0.925730489109E+02    0.25090E-02   -0.91504E-03 13704   0.370E+00    0.478E+00
DAV:  10    -0.925735777399E+02   -0.52883E-03   -0.95316E-04 14344   0.126E+00    0.540E+00
DAV:  11    -0.925738335276E+02   -0.25579E-03   -0.16278E-04 14240   0.295E-01    0.589E+00
DAV:  12    -0.925732817049E+02    0.55182E-03   -0.41433E-04 12888   0.858E-01    0.432E+00
DAV:  13    -0.925727763403E+02    0.50536E-03   -0.35680E-04 14352   0.684E-01    0.301E+00
DAV:  14    -0.925724443748E+02    0.33197E-03   -0.39283E-04 14024   0.751E-01    0.156E+00
DAV:  15    -0.925723626792E+02    0.81696E-04   -0.26181E-04 14248   0.554E-01    0.499E-01
DAV:  16    -0.925723778094E+02   -0.15130E-04   -0.74431E-05 14112   0.244E-01    0.945E-02
DAV:  17    -0.925723857837E+02   -0.79742E-05   -0.58364E-06  7736   0.868E-02    0.282E-02
DAV:  18    -0.925723935363E+02   -0.77526E-05   -0.18608E-06  5352   0.631E-02    0.468E-03
DAV:  19    -0.925723950921E+02   -0.15557E-05   -0.12321E-06  5368   0.435E-02    0.266E-03
DAV:  20    -0.925723941323E+02    0.95976E-06   -0.79011E-07  4992   0.346E-02
   1 F= -.92572394E+02 E0= -.92567959E+02  d E =-.887067E-02

SiNi2, as DFT relaxed it:
Pnma; a 4.887, b 3.696, c 7.002, α 90.0, β 90.0, γ 90.0
Si 4c 0.293 0.250 0.614
Ni 4c 0.457 0.250 0.291
Ni 4c 0.327 0.250 0.940
Ni has 5 Si at 2.29–2.64 Å.

The relaxation of SiNi2 on the coarser k-mesh, printed by the script:
step   energy/eV  volume/Å³  force/(eV/Å)  pressure/GPa  cycles
   1  -140.25949    127.837         0.062        -1.841      14
   2  -140.27525    126.479        0.0146        -0.064      20
   3  -140.27554    126.477         0.006         0.077      16

VASP's OSZICAR for SiNi2, on the final 9×7×5 k-mesh:
       N       E                     dE             d eps       ncg     rms          rms(c)
DAV:   1    -0.140745312026E+03   -0.14075E+03   -0.47483E+00 23112   0.433E+01    0.657E+00
DAV:   2    -0.141070861053E+03   -0.32555E+00   -0.43095E+00 16832   0.134E+02    0.997E+00
DAV:   3    -0.140566841499E+03    0.50402E+00   -0.28022E+00 16352   0.132E+02    0.612E+00
DAV:   4    -0.140291118773E+03    0.27572E+00   -0.55801E-01 20880   0.486E+01    0.160E+00
DAV:   5    -0.140311597906E+03   -0.20479E-01   -0.23931E-01 18032   0.156E+01    0.100E+00
DAV:   6    -0.140301155758E+03    0.10442E-01   -0.61549E-02 18336   0.930E+00    0.150E-01
DAV:   7    -0.140302366123E+03   -0.12104E-02   -0.11512E-02 22520   0.190E+00    0.133E-01
DAV:   8    -0.140302458152E+03   -0.92029E-04   -0.98876E-04 21128   0.121E+00    0.488E-02
DAV:   9    -0.140302450522E+03    0.76300E-05   -0.29269E-04 21528   0.516E-01    0.162E-02
DAV:  10    -0.140302453939E+03   -0.34168E-05   -0.11971E-05 10608   0.136E-01
   1 F= -.14030245E+03 E0= -.14028884E+03  d E =-.272190E-01

Si12Ni31, as DFT relaxed it:
P321; a 6.573, b 6.573, c 12.129, α 90.0, β 90.0, γ 120.0
Si 3f 0.649 0.649 0.500
Si 3e 0.318 0.318 0.000
Si 2d 0.667 0.333 0.226
Si 2d 0.667 0.333 0.725
Si 2c 0.000 0.000 0.707
Ni 6g 0.078 0.411 0.905
Ni 6g 0.666 0.963 0.198
Ni 6g 0.358 0.033 0.305
Ni 6g 0.633 0.941 0.403
Ni 2d 0.667 0.333 0.433
Ni 2d 0.667 0.333 0.927
Ni 2c 0.000 0.000 0.903
Ni 1b 0.000 0.000 0.500
Ni has 3 to 5 Si at 2.22–2.61 Å.

The relaxation of Si12Ni31 on the coarser k-mesh, printed by the script:
step   energy/eV  volume/Å³  force/(eV/Å)  pressure/GPa  cycles
   1  -508.45062    459.156        0.2185        -2.323      18
   2  -508.53742    453.803        0.0321        -0.029      28

VASP's OSZICAR for Si12Ni31, on the final 6×6×3 k-mesh:
       N       E                     dE             d eps       ncg     rms          rms(c)
DAV:   1    -0.533009519360E+03   -0.53301E+03   -0.36132E+01 16128   0.300E+02    0.551E+01
DAV:   2    -0.857651207495E+03   -0.32464E+03   -0.41559E+02 15232   0.116E+03    0.155E+02
DAV:   3    -0.610770687079E+03    0.24688E+03   -0.25420E+02 18768   0.501E+02    0.964E+01
DAV:   4    -0.536135418333E+03    0.74635E+02   -0.68439E+01 20072   0.256E+02    0.508E+01
DAV:   5    -0.523831385483E+03    0.12304E+02   -0.27600E+01 20368   0.140E+02    0.353E+01
DAV:   6    -0.519060694555E+03    0.47707E+01   -0.77650E+00 18136   0.794E+01    0.326E+01
DAV:   7    -0.517586275022E+03    0.14744E+01   -0.55292E+00 21848   0.359E+01    0.281E+01
DAV:   8    -0.511585509853E+03    0.60008E+01   -0.18780E+00 20128   0.652E+01    0.195E+01
DAV:   9    -0.509542209758E+03    0.20433E+01   -0.44693E+00 22280   0.490E+01    0.116E+01
DAV:  10    -0.508489968117E+03    0.10522E+01   -0.19597E+00 19432   0.589E+01    0.515E+00
DAV:  11    -0.508695393735E+03   -0.20543E+00   -0.25657E+00 21968   0.302E+01    0.519E+00
DAV:  12    -0.508565936880E+03    0.12946E+00   -0.64298E-01 16096   0.290E+01    0.221E+00
DAV:  13    -0.508557049238E+03    0.88876E-02   -0.33801E-01 21896   0.153E+01    0.848E-01
DAV:  14    -0.508560486521E+03   -0.34373E-02   -0.68877E-02 20368   0.573E+00    0.586E-01
DAV:  15    -0.508560179117E+03    0.30740E-03   -0.19711E-02 18880   0.399E+00    0.323E-01
DAV:  16    -0.508560016991E+03    0.16213E-03   -0.13281E-02 19360   0.248E+00    0.140E-01
DAV:  17    -0.508560363550E+03   -0.34656E-03   -0.43556E-03 20976   0.144E+00    0.144E-01
DAV:  18    -0.508560303223E+03    0.60327E-04   -0.11819E-03 17112   0.105E+00    0.644E-02
DAV:  19    -0.508560395704E+03   -0.92481E-04   -0.52045E-04 19536   0.604E-01    0.531E-02
DAV:  20    -0.508560381549E+03    0.14155E-04   -0.20422E-04 15304   0.265E-01    0.244E-02
DAV:  21    -0.508560371914E+03    0.96349E-05   -0.25269E-05  7840   0.127E-01
   1 F= -.50856037E+03 E0= -.50849446E+03  d E =-.131828E+00

InNi, as DFT relaxed it:
P6/mmm; a 5.196, b 5.196, c 4.319, α 90.0, β 90.0, γ 120.0
In 2d 0.667 0.333 0.500
In 1a 0.000 0.000 0.000
Ni 3f 0.000 0.500 0.000
In has 6 or 9 neighbours at 2.60–3.00 Å; Ni has 10 neighbours at 2.60–2.63 Å.

The relaxation of InNi on the coarser k-mesh, printed by the script:
step   energy/eV  volume/Å³  force/(eV/Å)  pressure/GPa  cycles
   1  -105.10154    102.874             0        -2.159      14
   2  -105.11443    100.979             0         0.029      19

VASP's OSZICAR for InNi, on the final 8×8×8 k-mesh:
       N       E                     dE             d eps       ncg     rms          rms(c)
DAV:   1    -0.106480307491E+03   -0.10648E+03   -0.62875E+00 11664   0.673E+01    0.111E+01
DAV:   2    -0.109982078874E+03   -0.35018E+01   -0.37640E+01  9812   0.216E+02    0.214E+01
DAV:   3    -0.104960543425E+03    0.50215E+01   -0.93772E+00  9784   0.141E+02    0.203E+00
DAV:   4    -0.105118238950E+03   -0.15770E+00   -0.73343E-01 10992   0.156E+01    0.163E+00
DAV:   5    -0.105121184116E+03   -0.29452E-02   -0.58374E-02 11688   0.552E+00    0.391E-01
DAV:   6    -0.105121815092E+03   -0.63098E-03   -0.79269E-03 11976   0.182E+00    0.991E-02
DAV:   7    -0.105121945899E+03   -0.13081E-03   -0.90169E-04 11456   0.101E+00    0.556E-02
DAV:   8    -0.105122101482E+03   -0.15558E-03   -0.20227E-04 10648   0.479E-01    0.234E-02
DAV:   9    -0.105122089725E+03    0.11758E-04   -0.60388E-05 11264   0.273E-01    0.877E-03
DAV:  10    -0.105122082567E+03    0.71574E-05   -0.65886E-06  6080   0.804E-02    0.698E-03
DAV:  11    -0.105122080400E+03    0.21673E-05   -0.19103E-06  4936   0.577E-02    0.171E-03
DAV:  12    -0.105122081565E+03   -0.11649E-05   -0.93123E-07  4424   0.400E-02
   1 F= -.10512208E+03 E0= -.10511271E+03  d E =-.187390E-01

SiNi3, as DFT relaxed it:
Pm-3m; a 3.454, b 3.454, c 3.454, α 90.0, β 90.0, γ 90.0
Si 1a 0.000 0.000 0.000
Ni 3c 0.000 0.500 0.500
Ni has 4 Si at 2.44 Å.

The relaxation of SiNi3 on the coarser k-mesh, printed by the script:
step  energy/eV  volume/Å³  force/(eV/Å)  pressure/GPa  cycles
   1  -47.62934     41.654             0        -2.665      11
   2    -47.634     41.066             0         0.854      12
   3  -47.63337     41.207             0         -0.01      12

VASP's OSZICAR for SiNi3, on the final 10×10×10 k-mesh:
       N       E                     dE             d eps       ncg     rms          rms(c)
DAV:   1    -0.476805502545E+02   -0.47681E+02   -0.87896E-01  8832   0.117E+01    0.225E+00
DAV:   2    -0.476834812891E+02   -0.29310E-02   -0.54711E-01  8736   0.286E+01    0.208E+00
DAV:   3    -0.476407716064E+02    0.42710E-01   -0.17602E-01  7920   0.177E+01    0.863E-01
DAV:   4    -0.476398744802E+02    0.89713E-03   -0.51096E-03  9696   0.111E+00    0.557E-02
DAV:   5    -0.476398875260E+02   -0.13046E-04   -0.17775E-04  9136   0.182E-01    0.428E-02
DAV:   6    -0.476398762111E+02    0.11315E-04   -0.90187E-06  7568   0.346E-02    0.698E-03
DAV:   7    -0.476398854953E+02   -0.92842E-05   -0.16660E-06  5184   0.311E-02    0.198E-03
DAV:   8    -0.476398873586E+02   -0.18633E-05   -0.26902E-07  4256   0.204E-02    0.628E-04
DAV:   9    -0.476398873448E+02    0.13788E-07   -0.13100E-07  4320   0.135E-02
   1 F= -.47639887E+02 E0= -.47635161E+02  d E =-.945333E-02

The lowest states of the two searches for InSiNi, in the potential:
group   atoms  Å³/atom  meV/atom
P4/nmm      6    15.19       0.0
P4/nmm      6    15.19       0.0
P4/nmm      6    15.96       7.7
P4/nmm      6    15.96       7.7
P21/m       6    15.64      13.6
P21/m       6    15.64      13.6
Pnma       12    15.55      15.6
F-43m      24    15.93      16.5
C2/m       24    15.64      22.9
I4/mmm      6    15.61      23.7
I4/mmm     12    15.62      27.4
P4/nmm      6    15.63      28.7

The lowest of them:
P4/nmm (origin choice 1); a 3.640, b 3.640, c 6.877, α 90.0, β 90.0, γ 90.0
In 2c 0.000 0.500 0.124
Si 2b 0.500 0.500 0.500
Ni 2c 0.000 0.500 0.712
In has 4 Si at 3.16 Å; Ni has 4 Si at 2.33 Å; Si–Si contacts of 2.57 Å.

The lowest states of the two searches for InSi2Ni2, in the potential:
group    atoms  Å³/atom  meV/atom
P4/nmm      20    13.90       0.0
P63/mmc     10    14.70       7.9
P63/mmc     10    14.70       7.9
P21/c       20    14.64       8.7
Pnma        20    14.63       8.8
P4mm        10    13.92       9.6
P4mm        20    13.89      12.5
I4mm        20    13.92      13.4
Pnma        20    14.66      13.4
Cm          20    14.14      15.0
Imma        10    14.73      15.8
Cm          30    14.67      18.4

The lowest of them:
P4/nmm (origin choice 1); a 4.017, b 4.017, c 17.232, α 90.0, β 90.0, γ 90.0
In 2b 0.000 0.000 0.500
In 2a 0.000 0.000 0.000
Si 4f 0.500 0.500 0.169
Si 4f 0.500 0.500 0.684
Ni 2c 0.000 0.500 0.757
Ni 2c 0.500 0.000 0.897
Ni 2c 0.000 0.500 0.385
Ni 2c 0.000 0.500 0.610
In has 2 Si at 2.91–3.18 Å; Ni has 4 or 8 Si at 2.31–2.39 Å; Si–Si contacts of 2.53 Å.

The lowest states of the two searches for InSi3Ni3, in the potential:
group    atoms  Å³/atom  meV/atom
Cmc21       14    13.45       0.0
P1          28    13.56      20.7
P21         14    13.31      22.0
Cm          14    13.58      24.4
P63/mmc     28    14.58      25.4
P1          14    13.64      27.5
P-1         28    13.60      34.4
P21         28    14.12      39.7
P1          56    14.04      39.8
P21         28    14.00      39.9
P1          56    14.07      41.4
P1          28    13.97      42.7

The lowest of them:
Cmc21; a 3.748, b 21.171, c 4.745, α 90.0, β 90.0, γ 90.0
In 4a 0.500 0.768 0.775
Si 4a 0.500 0.533 0.328
Si 4a 0.500 0.648 0.567
Si 4a 0.500 0.902 0.358
Ni 4a 0.500 0.000 0.089
Ni 4a 0.000 0.606 0.355
Ni 4a 0.000 0.846 0.548
In has 3 Si at 2.73–2.92 Å; Ni has 4 or 6 Si at 2.29–2.47 Å; Si–Si contacts of 2.56 Å.

The lowest states of the two searches for InSi4Ni4, in the potential:
group    atoms  Å³/atom  meV/atom
C2/c        18    13.45       0.0
C2/c        18    13.45       0.0
R3m         18    13.65       7.6
R3m         18    13.64       7.6
P31m        54    13.90       9.7
P-1         27    13.66      17.1
P3m1        18    13.93      17.9
P-1         27    13.65      18.4
P1           9    13.79      28.9
P1          18    13.06      29.9
C2/m         9    13.70      31.3
P63/mmc     18    12.90      32.4

The lowest of them:
C2/c; a 6.054, b 14.553, c 6.044, α 90.0, β 114.6, γ 90.0
In 4e 0.500 0.761 0.250
Si 8f 0.710 0.539 0.534
Si 4e 0.500 0.807 0.750
Si 4e 0.000 0.854 0.250
Ni 8f 0.333 0.604 0.329
Ni 8f 0.089 0.586 0.572
In has 12 Si at 3.10–3.63 Å; Ni has 5 Si at 2.27–2.43 Å; Si–Si contacts of 2.34 Å; In–Ni contacts of 2.62 Å.

The lowest states of the two searches for InSi6Ni6, in the potential:
group  atoms  Å³/atom  meV/atom
Ibam      26    12.72       0.0
Ibam      26    12.72       0.0
R3m       13    12.89      20.9
Cm        26    12.85      22.4
P1        26    12.68      26.5
P1        26    12.66      27.9
P1        26    12.68      29.4
P1        26    12.66      29.8
Cm        13    12.67      30.6
C2/c      26    12.77      39.5
P1        13    13.19      40.7
P1        26    13.04      42.1

The lowest of them:
Ibam; a 6.848, b 8.192, c 11.789, α 90.0, β 90.0, γ 90.0
In 4b 0.000 0.500 0.750
Si 16k 0.151 0.827 0.126
Si 8j 0.682 0.951 0.000
Ni 16k 0.660 0.392 0.177
Ni 8j 0.590 0.229 0.000
In has 12 Si at 3.14–3.22 Å; Ni has 5 or 7 Si at 2.28–2.40 Å; In–Ni contacts of 2.63 Å.

The lowest states of the two searches for In4Si5Ni7, in the potential:
group  atoms  Å³/atom  meV/atom
Amm2      32    14.94       0.0
P1        32    15.06       7.8
P1        32    15.17      11.0
Pm        32    14.94      12.0
P1        32    15.06      15.2
Pm        32    14.99      16.7
P1        16    14.29      29.0
P1        16    14.30      31.0
P1        16    14.43      31.8
P1        16    14.54      32.3
P1        16    14.38      32.6
P1        16    14.40      33.5

The lowest of them:
Amm2; a 6.772, b 15.524, c 9.096, α 90.0, β 90.0, γ 90.0
In 8f 0.736 0.339 0.646
In 4c 0.776 0.000 0.673
In 2a 0.000 0.000 0.980
In 2b 0.500 0.000 0.942
Si 4d 0.000 0.193 0.461
Si 4e 0.500 0.849 0.508
Si 4d 0.000 0.663 0.352
Si 2a 0.000 0.000 0.281
Si 2b 0.500 0.000 0.379
Si 4e 0.500 0.851 0.787
Ni 8f 0.216 0.084 0.415
Ni 8f 0.298 0.252 0.397
Ni 8f 0.209 0.171 0.652
Ni 4c 0.699 0.000 0.180
In has 2 to 10 Si at 2.70–3.76 Å; Ni has 2 or 4 Si at 2.24–2.45 Å; Si–Si contacts of 2.45–2.54 Å; In–Ni contacts of 2.54–2.64 Å.

The lowest states of the two searches for In2Si3Ni4, in the potential:
group  atoms  Å³/atom  meV/atom
Pm        18    14.51       0.0
Cm        18    14.50       8.7
Pm        18    14.50      13.1
P1        36    14.53      14.0
Cm        18    14.53      14.1
Cm        18    14.50      14.6
Pm        18    14.41      19.4
Cm        18    14.43      19.7
Cm        36    14.53      31.2
P1        36    14.69      34.1
P1        18    14.09      36.0
P1        18    14.38      36.2

The lowest of them:
Pm; a 5.838, b 3.120, c 14.337, α 90.0, β 90.0, γ 90.0
In 1a 0.750 0.000 0.845
In 1b 0.251 0.500 0.444
In 1b 0.251 0.500 0.020
In 1a 0.750 0.000 0.045
Si 1b 0.892 0.500 0.676
Si 1a 0.395 0.000 0.613
Si 1a 0.766 0.000 0.445
Si 1b 0.894 0.500 0.213
Si 1a 0.395 0.000 0.273
Si 1b 0.248 0.500 0.841
Ni 1a 0.146 0.000 0.735
Ni 1a 0.014 0.000 0.566
Ni 1b 0.514 0.500 0.726
Ni 1b 0.644 0.500 0.552
Ni 1b 0.644 0.500 0.337
Ni 1a 0.015 0.000 0.325
Ni 1b 0.518 0.500 0.165
Ni 1a 0.137 0.000 0.155
In has 1 to 8 Si at 2.56–3.39 Å (uncounted ones from 3.47); Ni has 3 to 5 Si at 2.25–2.35 Å; In–Ni contacts of 2.58–2.60 Å.

The lowest states of the two searches for InSiNi2, in the potential:
group    atoms  Å³/atom  meV/atom
P63/mmc      8    13.65       0.0
P63/mmc      8    13.65       0.0
P21/c       16    14.03      11.2
Cm          32    13.77      28.8
Cm          32    13.77      28.8
Cm          32    13.75      29.1
Pm          32    13.74      29.9
R3m         24    14.28      29.9
P21/m       16    13.45      30.7
P21/m       16    13.45      30.8
Cm          32    13.78      30.8
Cmc21       32    13.45      31.5

The lowest of them:
P63/mmc; a 3.901, b 3.901, c 8.283, α 90.0, β 90.0, γ 120.0
In 2c 0.667 0.333 0.750
Si 2a 0.000 0.000 0.000
Ni 4f 0.333 0.667 0.924
In has 6 Si at 3.06 Å; Ni has 3 Si at 2.34 Å.

The lowest states of the two searches for InSi2Ni3, in the potential:
group    atoms  Å³/atom  meV/atom
R-3m        18    13.69       0.0
R-3m        18    13.69       0.0
P6/mmm       6    13.75       2.1
P6/mmm       6    13.75       2.1
Imm2        12    13.56       9.7
Imm2        12    13.56       9.8
C2/m        24    13.61      14.7
Pm          24    13.46      30.8
C2          24    13.87      43.6
P63/mmc     12    12.88      46.2
P63/mmc     12    12.88      46.2
Pm          24    13.26      47.5

The lowest of them:
R-3m; a 8.890, b 8.890, c 10.798, α 90.0, β 90.0, γ 120.0
In 3a 0.000 0.000 0.000
In 6c 0.000 0.000 0.685
Si 18g 0.696 0.000 0.500
Ni 9e 0.667 0.833 0.333
Ni 18h 0.166 0.333 0.694
In has 12 Si at 3.36–3.59 Å; Ni has 4 Si at 2.26–2.50 Å; In–Ni contacts of 2.56–2.59 Å.

The lowest states of the two searches for InSiNi4, in the potential:
group    atoms  Å³/atom  meV/atom
I41/amd     24    12.27       0.0
P-1         12    12.21       4.9
P-1         12    12.21       4.9
P21/c       24    12.22       9.7
P-1         24    12.17      10.9
P21/c       24    12.27      13.3
P21/c       24    12.27      13.3
P21/c       24    12.26      13.8
P21/c       24    12.26      13.8
C2/m        12    12.09      14.4
C2/m        12    12.09      14.4
P21/c       48    12.27      15.3

The lowest of them:
I41/amd (origin choice 1); a 7.562, b 7.562, c 10.301, α 90.0, β 90.0, γ 90.0
In 8e 0.000 0.000 0.348
Si 8c 0.000 0.750 0.125
Ni 16h 0.500 0.662 0.410
Ni 16g 0.288 0.288 0.000
In has 2 Si at 2.98 Å; Ni has 2 or 3 Si at 2.28–2.54 Å; In–Ni contacts of 2.56 Å.

The lowest states of the two searches for InSi2Ni6, in the potential:
group  atoms  Å³/atom  meV/atom
P-1       36    11.69       0.0
P-1       36    11.75       4.9
P21/m     18    12.02       9.1
P1        36    11.68      10.5
P1        54    11.69      10.8
P1        54    11.72      13.3
Pm        18    11.75      21.5
Pmn21     18    12.05      24.9
P-62m     18    11.88      25.2
Pmmn      18    12.02      32.4
Cm        18    12.06      32.7
P-1       18    11.75      33.2

The lowest of them:
P-1; a 6.185, b 8.072, c 9.538, α 67.6, β 85.7, γ 73.1
In 2i 0.271 0.402 0.541
In 2i 0.688 0.086 0.487
Si 2i 0.338 0.119 0.132
Si 2i 0.916 0.396 0.218
Si 2i 0.604 0.384 0.892
Si 2i 0.034 0.107 0.816
Ni 2i 0.672 0.062 0.003
Ni 2i 0.300 0.284 0.848
Ni 2i 0.436 0.561 0.667
Ni 2i 0.622 0.290 0.147
Ni 2i 0.636 0.950 0.296
Ni 2i 0.897 0.424 0.731
Ni 2i 0.670 0.210 0.714
Ni 2i 0.009 0.081 0.296
Ni 2i 0.300 0.243 0.318
Ni 2i 0.209 0.445 0.037
Ni 2i 0.982 0.209 0.015
Ni 2i 0.023 0.746 0.498
In has 2 or 6 Si at 3.26–4.04 Å (uncounted ones from 3.93); Ni has 2 to 5 Si at 2.20–2.78 Å (uncounted ones from 2.77); In–Ni contacts of 2.50 Å.

The lowest states of the two searches for In2SiNi3, in the potential:
group   atoms  Å³/atom  meV/atom
P6/mmm     12    15.31       0.0
Imma       12    15.28      27.6
C2/c       24    15.34      53.4
Immm       12    15.31      60.3
P-62c      12    13.88      60.5
P-62c      12    13.88      60.5
P1         48    15.26      61.6
P1         48    15.19      62.2
P-62c      24    13.88      62.9
R32         6    13.88      65.3
P3c1       48    13.85      65.8
P1         24    15.04      70.6

The lowest of them:
P6/mmm; a 5.157, b 5.157, c 7.975, α 90.0, β 90.0, γ 120.0
In 2c 0.667 0.333 0.000
In 2e 0.000 0.000 0.743
Si 2d 0.667 0.333 0.500
Ni 6i 0.000 0.500 0.720
In has 2 or 6 Si at 3.55–3.99 Å; Ni has 2 Si at 2.30 Å; In–Ni contacts of 2.59 Å.
